# The study of a defect for S7: PoGeO3

Its other runs
| Program | Run | Functional | Cutoff or basis | Atoms | k-mesh | Charge | Energy (eV) | Levels round the gap (eV) |
| --- | --- | --- | --- | --- | --- | --- | --- | --- |
| VASP | supercell | pbesol | 300 eV | 80 | one point |  | −484.41178 | 5.541 5.653 6.518 7.122 |
| VASP | supercell | pbesol | 300 eV | 81 | one point | +2 | −500.61121 | 5.840 6.143 6.879 7.165 |
| VASP | supercell | pbesol | 300 eV | 81 | one point | +2 | −500.61280 | 5.835 6.161 6.876 7.176 |
| VASP | supercell | pbesol | 300 eV | 81 | one point | +4 | −513.35136 | 5.590 5.911 6.601 7.055 |
| VASP | supercell | pbesol | 300 eV | 81 | one point | +4 | −513.63062 | 5.673 5.766 6.799 7.132 |
| VASP | supercell | pbesol | 300 eV | 81 | one point |  | −486.89423 | 6.181 6.842 7.198 7.344 |
| VASP | supercell | pbesol | 300 eV | 81 | one point |  | −486.89551 | 6.186 6.839 7.194 7.341 |
| VASP | supercell | pbesol | 300 eV | 81 | one point | +1 | −493.75982 | 6.157 6.830 7.169 7.319; 5.857 6.181 6.887 7.196 |
| VASP | supercell | pbesol | 300 eV | 81 | one point | +3 | −506.94200 | 5.785 6.515 6.836 7.229; 5.715 5.805 6.647 6.871 |
| VASP | supercell | pbesol | 300 eV | 81 | one point | +3 | −506.85963 | 5.755 6.749 7.101 7.372; 5.678 5.778 6.821 7.130 |
| VASP | supercell | r2scan+rvv10 | 420 eV | 80 | one point |  | −1551.14921 | 5.072 5.226 6.302 6.901 |
| VASP | supercell | r2scan+rvv10 | 420 eV | 81 | one point | +2 | −1618.60555 | 5.491 5.875 6.772 6.998 |
| VASP | supercell | r2scan+rvv10 | 420 eV | 81 | one point | +4 | −1631.15079 | 5.295 5.415 6.693 7.016 |
| VASP | supercell | r2scan+rvv10 | 420 eV | 81 | one point | +3 | −1624.67038 | 5.426 6.196 6.718 7.049; 5.327 5.458 6.524 6.774 |
| VASP | supercell | pbesol | 300 eV | 80 | one point |  | −484.40821 | 5.541 5.654 6.519 7.122 |
